# The study of a defect in HSE06 for F1-1: BaMgZnCd2O5

Its self-consistent runs, the preliminary ones and those for corrections included. Energies and band edges depend on the cutoff and k-points, and different programs and functionals share no zero. A gap that is reported also takes in k-points off these meshes
| Program | Functional | Cutoff (eV) | Cell | Å³/atom | k-points | Energy (eV) | Band edges on its mesh (eV) | Pressure (GPa) | Largest force (eV/Å) |
| --- | --- | --- | --- | --- | --- | --- | --- | --- | --- |
| Our DFT code | r2scan+rvv10 | 500 | Ba2Mg2Cd4Zn2O10 | 13.489 | 24 | −61187.29159 | 9.8094 10.9290 | −0.042 | 0.0826 |
| Our DFT code | r2scan+rvv10 | 500 | Ba2Mg2Cd4Zn2O10 | 13.478 | 24 | −61187.29322 | 9.8221 10.9363 | −0.000 | 0.0001 |
| Our DFT code | r2scan+rvv10 | 500 | Ba2Mg2Cd4Zn2O10 | 13.478 | 68 | −61187.29347 | 9.8347 10.9363 | 0.000 | 0.0003 |
| Our DFT code | r2scan (the frozen core as stored) | 500 | Ba2Mg2Cd4Zn2O10 | 13.478 | 24 | −61204.45871 | 9.8393 10.9881 | 1.411 | 0.0148 |
| Our DFT code | r2scan (the frozen core as stored) | 500 | Ba2Mg2Cd4Zn2O10 | 13.478 | 68 | −61204.45894 | 9.8518 10.9881 | 1.412 | 0.0147 |
| Our DFT code | r2scan (the frozen core as stored) | 500 | Ba2Mg2Cd4Zn2O10 | 13.478 | 68 | −61204.45894 | 9.8518 10.9881 |  |  |
| Our DFT code | hse06 (the frozen core as stored) | 500 | Ba2Mg2Cd4Zn2O10 | 13.478 | 27 | −61109.18117 | 9.1832 11.0735 |  |  |
| Our DFT code | r2scan (the frozen core as stored) | 500 | Ba2Mg2Cd4Zn2O10 | 13.478 | 27 | −61204.45885 | 9.8857 10.9880 | 1.412 | 0.0148 |
| VASP | r2scan | 420 | Ba2Mg2Cd4Zn2O10 | 13.478 | 27 | −257.84442 |  | 0.638 | 0.1474 |
| VASP | r2scan+rvv10 | 420 | Ba2Mg2Cd4Zn2O10 | 13.478 | 27 | −253.43225 |  | −0.623 | 0.1406 |
| Our DFT code | r2scan | 500 | Ba2Mg2Cd4Zn2O10 | 13.478 | 24 | −61204.45705 | 9.8419 10.9892 | 1.432 | 0.0149 |
| Our DFT code | r2scan | 500 | Ba2Mg2Cd4Zn2O10 | 13.478 | 68 | −61204.45728 | 9.8544 10.9892 | 1.432 | 0.0149 |
| Our DFT code | r2scan | 500 | Ba2Mg2Cd4Zn2O10 | 13.478 | 24 | −61204.45705 | 9.8419 10.9892 |  |  |
| Our DFT code | r2scan | 500 | Ba2Mg2Cd4Zn2O10 | 13.478 | 32 | −61204.45723 | 9.8400 10.9891 |  |  |

Its other runs
| Program | Run | Functional | Cutoff or basis | Atoms | k-mesh | Charge | Energy (eV) | Levels round the gap (eV) |
| --- | --- | --- | --- | --- | --- | --- | --- | --- |
| VASP | supercell | pbesol | 300 eV | 120 | one point |  | −615.33832 | 2.156 2.230 3.404 4.402 |
| VASP | supercell | pbesol | 300 eV | 120 | one point | -1 | −610.46694 | 2.175 2.256 3.334 4.380 |
| VASP | supercell | pbesol | 300 eV | 120 | one point | +1 | −614.85435 | 2.057 2.088 2.153 3.338 |
| VASP | supercell | pbesol | 300 eV | 120 | one point | +1 | −614.84887 | 2.057 2.089 2.154 3.338 |
| VASP | supercell | pbesol | 300 eV | 120 | one point | +1 | −613.69469 | 2.217 2.276 3.468 4.305 |
| VASP | supercell | pbesol | 300 eV | 120 | one point | -1 | −606.68623 | 2.366 3.542 4.204 4.570 |
| VASP | supercell | pbesol | 300 eV | 120 | one point |  | −612.69840 | 2.099 2.163 3.337 4.385; 2.092 2.149 2.214 3.346 |
| VASP | supercell | pbesol | 300 eV | 120 | one point |  | −610.22015 | 2.323 3.496 4.245 4.626; 2.285 2.339 3.534 4.257 |
| VASP | supercell | pbesol | 300 eV | 120 | one point |  | −612.69883 | 2.098 2.163 3.338 4.385; 2.094 2.149 2.215 3.346 |
| VASP | supercell | r2scan+rvv10 | 420 eV | 120 | one point |  | −1520.36951 | 1.769 1.848 3.412 4.488 |
| VASP | supercell | r2scan+rvv10 | 420 eV | 120 | one point | -1 | −1513.52059 | 1.802 1.922 3.329 4.455 |
| VASP | supercell | r2scan+rvv10 | 420 eV | 120 | one point | +1 | −1516.12539 | 1.863 1.924 3.513 4.404 |
| VASP | supercell distorted for a carrier | pbesol | 300 eV | 120 | one point | -1 | −610.25189 | 2.325 2.626 3.232 4.329 |
| VASP | supercell distorted for a carrier | pbesol | 300 eV | 120 | one point | -1 | −610.00413 | 2.310 2.970 3.239 4.331 |
| VASP | supercell distorted for a carrier | pbesol | 300 eV | 120 | one point | -1 | −610.17522 | 2.479 2.589 3.333 4.375 |
| VASP | supercell distorted for a carrier | pbesol | 300 eV | 120 | one point | -1 | −610.01221 | 2.571 2.702 3.245 4.335 |
| VASP | supercell distorted for a carrier | pbesol | 300 eV | 120 | one point | -1 | −610.12729 | 2.339 2.739 3.220 4.323 |
| VASP | supercell distorted for a carrier | r2scan+rvv10 | 420 eV | 120 | one point | -1 | −1512.96827 | 2.029 2.784 3.203 4.386 |
| VASP | supercell distorted for a carrier | r2scan+rvv10 | 420 eV | 120 | one point | -1 | −1513.26073 | 2.038 2.377 3.196 4.383 |
| VASP | supercell | pbesol | 300 eV | 120 | one point | -1 | −610.46757 | 2.162 2.255 3.331 4.378 |
| VASP | supercell | pbesol | 300 eV | 120 | one point | -1 | −610.46867 | 2.166 2.259 3.328 4.378 |
| VASP | supercell | hse06 | 420 eV | 120 | one point | +1 | −707.60045 | 1.163 1.223 3.667 4.700 |
| VASP | supercell | hse06 | 420 eV | 120 | one point |  | −709.44206 | 1.060 1.119 3.559 4.746 |
| VASP | supercell | hse06 | 420 eV | 120 | one point | -1 | −704.87910 | 1.069 1.125 3.467 4.710 |
| VASP | supercell | hse06 | 420 eV | 120 | one point |  | −706.14464 | 1.061 1.138 3.558 4.747; 1.063 1.140 1.826 3.559 |
